# The study of self-trapping for F1-1: K3AgSe2O6

Its other runs
| Program | Run | Functional | Cutoff or basis | Atoms | k-mesh | Energy (eV) | Levels round the gap (eV) |
| --- | --- | --- | --- | --- | --- | --- | --- |
| VASP | supercell | pbesol | 300 eV | 96 | one point | −480.52574 | 0.312 0.329 3.384 3.478 |
| VASP | supercell | r2scan+rvv10 | 420 eV | 96 | one point | −937.96944 | −0.109 −0.089 3.428 3.511 |
| VASP | neutral supercell distorted for a carrier | pbesol | 300 eV | 96 | one point | −479.33080 | 0.375 0.399 1.786 2.843 |
| VASP | neutral supercell distorted for a carrier | pbesol | 300 eV | 96 | one point | −479.45768 | 0.375 0.393 1.960 3.335 |
| VASP | neutral supercell distorted for a carrier | pbesol | 300 eV | 96 | one point | −478.77855 | 0.359 0.374 1.179 3.163 |
| VASP | neutral supercell distorted for a carrier | pbesol | 300 eV | 96 | one point | −479.21274 | 0.361 0.378 1.627 3.072 |
| VASP | neutral supercell distorted for a carrier | r2scan+rvv10 | 420 eV | 96 | one point | −935.77739 | −0.062 −0.041 0.799 3.220 |
| VASP | neutral supercell distorted for a carrier | r2scan+rvv10 | 420 eV | 96 | one point | −936.41915 | −0.048 −0.034 1.447 3.110 |
| VASP | supercell | pbesol | 300 eV | 96 | one point | −480.52114 | 0.311 0.329 3.382 3.479 |
| VASP | supercell | pbesol | 300 eV | 96 | one point | −480.52352 | 0.313 0.331 3.380 3.477 |
| VASP | neutral supercell distorted for a carrier | r2scan+rvv10 | 420 eV | 96 | one point | −936.87450 | −0.045 −0.012 1.887 3.410 |
| VASP | supercell | pbesol | 300 eV | 96 | one point | −480.52350 | 0.314 0.332 3.380 3.477 |
| VASP | neutral supercell distorted for a carrier | pbesol | 300 eV | 96 | one point | −479.88309 | 0.343 0.354 2.900 2.920 |
| VASP | neutral supercell distorted for a carrier | pbesol | 300 eV | 96 | one point | −479.87216 | 0.366 0.378 2.845 2.906 |
| VASP | neutral supercell distorted for a carrier | pbesol | 300 eV | 96 | one point | −479.89738 | 0.349 0.381 2.910 2.920 |
| VASP | neutral supercell distorted for a carrier | pbesol | 300 eV | 96 | one point | −479.89511 | 0.354 0.375 2.813 3.091 |
| VASP | neutral supercell distorted for a carrier | pbesol | 300 eV | 96 | one point | −480.12560 | 0.320 0.340 3.028 3.094 |
| VASP | neutral supercell distorted for a carrier | pbesol | 300 eV | 96 | one point | −479.67767 | 0.343 0.370 2.232 3.202 |
| VASP | neutral supercell distorted for a carrier | pbesol | 300 eV | 96 | one point | −480.08611 | 0.346 0.373 3.018 3.039 |
| VASP | neutral supercell distorted for a carrier | pbesol | 300 eV | 96 | one point | −479.27304 | 0.362 0.388 1.734 3.170 |
| VASP | neutral supercell distorted for a carrier | r2scan+rvv10 | 420 eV | 96 | one point | −936.55333 | −0.051 −0.032 1.646 3.242 |
